# A search for the first decomposition for S4: Sr2HSN

Its self-consistent runs, the preliminary ones and those for corrections included. Energies and band edges depend on the cutoff and k-points, and different programs and functionals share no zero
| Program | Functional | Cutoff (eV) | Cell | Å³/atom | k-points | Energy (eV) | Pressure (GPa) | Largest force (eV/Å) |
| --- | --- | --- | --- | --- | --- | --- | --- | --- |
| VASP | r2scan+rvv10 (spin) | 500 | Sr1S1 | 27.654 | 10 | −32.35465 |  | 0.0000 |
| VASP | r2scan+rvv10 | 600 | Sr1S1 | 27.255 | 8 | −32.35205 | −0.009 | 0.0000 |
| VASP | r2scan+rvv10 | 600 | Sr1S1 | 27.255 | 20 | −32.35775 | −0.011 | 0.0000 |
| VASP | r2scan+rvv10 (spin) | 500 | Sr4H4N4 | 13.893 | 12 | −138.14850 |  | 0.1686 |
| VASP | r2scan+rvv10 | 600 | Sr4H4N4 | 13.649 | 10 | −138.18239 | −0.018 | 0.0148 |
| VASP | r2scan+rvv10 | 600 | Sr4H4N4 | 13.649 | 30 | −138.19137 | −0.021 | 0.0123 |
| VASP | r2scan+rvv10 | 600 | N1H3 | 487.500 | 1 | −20.19734 | −0.005 | 0.0041 |
| VASP | r2scan+rvv10 (spin) | 500 | Sr2N1 | 29.236 | 10 | −50.22914 |  | 0.1943 |
| VASP | r2scan+rvv10 (spin) | 600 | Sr2N1 | 29.259 | 16 | −50.27644 | 0.100 | 0.0163 |
| VASP | r2scan+rvv10 | 600 | Sr2N1 | 29.259 | 144 | −50.25593 | 0.137 | 0.0206 |
| VASP | r2scan+rvv10 (spin) | 500 | Sr4N4 | 21.489 | 11 | −119.86338 |  | 0.7629 |
| VASP | r2scan+rvv10 (spin) | 600 | Sr4N4 | 20.983 | 19 | −119.90008 | 0.001 | 0.0016 |
| VASP | r2scan+rvv10 | 500 | Sr4N4 | 20.983 | 50 | −119.73660 |  | 0.8739 |
| VASP | r2scan+rvv10 (spin) | 500 | Sr4N4 | 20.983 | 50 | −119.88643 |  | 0.1502 |
| VASP | r2scan+rvv10 (spin) | 500 | Sr8N8 | 20.983 | 50 | −240.01044 |  | 0.1950 |
| VASP | r2scan+rvv10 (spin) | 500 | Sr4N4 | 20.983 | 60 | −119.88529 |  | 0.0742 |
| VASP | r2scan+rvv10 (spin) | 500 | Sr8N8 | 20.983 | 25 | −239.81411 |  | 0.1646 |
| VASP | r2scan+rvv10 (spin) | 500 | Sr8N8 | 20.983 | 50 | −240.02913 |  | 0.2183 |
| VASP | r2scan+rvv10 | 600 | Sr4N4 | 21.091 | 19 | −119.78243 | 0.019 | 0.0162 |
| VASP | r2scan+rvv10 (spin) | 600 | Sr8N8 | 20.983 | 82 | −240.04972 | 0.081 | 0.1623 |
| VASP | r2scan+rvv10 | 600 | Sr4N4 | 21.091 | 91 | −119.77150 | 0.047 | 0.0374 |

Further known sources of error: forms, sites, paths or phases that the search missed.
